# Powder patterns and thermal motion: CeV3SbF20, polymorph S37

DFT here is VASP in r²SCAN+rVV10.

The nominal charges in CeV3SbF20 are Ce +3, V +4, Sb +5 and F -1.

Conventional cell of polymorph S37 at 300 K, from DFT's static cell and the learned potential's expansion by zero-point and thermal motion together
| Space group | a (Å) | b | c | α (°) | β | γ |
| --- | --- | --- | --- | --- | --- | --- |
| P1 | 5.446 | 10.190 | 13.739 | 93.5 | 101.4 | 105.5 |

Its highest X-ray peaks from 2θ = 3.1° to 70°, simulated for a wavelength of 1.5406 Å and lines 0.12° wide, each given by the reflection that adds the most at its top, and how far the learned potential's own cell would shift that
| h k l | d (Å) | 2θ (°) | Peak's height (highest = 100) | Shift in 2θ (°) |
| --- | --- | --- | --- | --- |
| −1 1 1 | 5.115 | 17.32 | 42 | −0.21 |
| 0 1 −3 | 4.250 | 20.88 | 61 | −0.41 |
| 1 1 −1 | 4.175 | 21.26 | 55 | −0.30 |
| 1 1 1 | 3.675 | 24.20 | 100 | −0.12 |
| 1 −2 2 | 3.420 | 26.03 | 43 | −0.52 |
| 0 3 1 | 3.075 | 29.01 | 30 | −0.13 |

Mean square displacements in S37 at 300 K, in the learned potential (Å²)
| F | V | Sb | Ce |
| --- | --- | --- | --- |
| 0.0332 | 0.0135 | 0.0225 | 0.0132 |

Limits and warnings
Texture, absorption, anomalous scattering and diffuse scattering are left out.
The neutron pattern is the nuclei's alone, with no magnetic lines.
In S37 58% of the rms force at 600 K isn't harmonic, so its values at that temperature and above are rough.
For F in S37 44% of the rms force isn't harmonic at 300 K, so that element's motion is rough from there.
No separate long-range electric term is added to the phonons, so the splitting of longitudinal from transverse optical modes is missing at Γ and rough near it.
